# Thermoelectric transport: CeV3SbF20, polymorph F2

The bands are VASP's, in r²SCAN, with a Hubbard U where the polymorph has one.

The nominal charges in CeV3SbF20 are Ce +3, V +4, Sb +5 and F -1.

Conditions
Spin–orbit coupling is left out, though it's strong in the open f shell of Ce. So the moments are of spin alone, and wherever f states carry the current these values may be off by far more than their error bars.

Flat bands
The holes and the electrons of F2-1 have a mass over 30, so a band's Seebeck coefficient doesn't apply to them.

Spins
U − J is 3.7 eV on V d, as fixed by matching HSE06's gap in this compound; 3.5 eV on Ce f, as fixed by matching HSE06's moment in this compound. The moments were started opposed, as in the lowest of the calculated orders, and the cell ended with 0.0 μB. That state is kept at every temperature.

No power factor or zT
Neither is given for holes and electrons, since their scattering wasn't calculated.
